# A search for hops corrected by DFT for S2: Pd2SCl6

Its self-consistent runs
| Program | Functional | Cutoff (eV) | Cell | Å³/atom | k-points | Energy (eV) | Pressure (GPa) | Largest force (eV/Å) |
| --- | --- | --- | --- | --- | --- | --- | --- | --- |
| VASP | r2scan+rvv10 (charge -1) | 600 | Pd16S8Cl49 | 24.374 | 1 | −718.27308 | 1.374 | 0.5186 |
| VASP | r2scan+rvv10 (charge -1) | 600 | Pd16S8Cl49 | 24.374 | 1 | −718.31204 | 1.202 | 0.0818 |
| VASP | r2scan+rvv10 (charge -1) | 600 | Pd16S8Cl49 | 24.374 | 1 | −718.16063 | 1.385 | 0.4718 |
| VASP | r2scan+rvv10 (charge -1) | 600 | Pd16S8Cl49 | 24.374 | 1 | −718.20920 | 1.165 | 0.0625 |
| VASP | r2scan+rvv10 (charge -1) | 600 | Pd16S8Cl49 | 24.374 | 1 | −717.84216 | 1.536 | 0.8649 |
| VASP | r2scan+rvv10 (charge -1) | 600 | Pd16S8Cl49 | 24.374 | 1 | −717.91553 | 1.272 | 0.1653 |
| VASP | r2scan+rvv10 (charge -1) | 600 | Pd16S8Cl49 | 24.374 | 1 | −717.91141 | 1.262 | 0.2317 |
| VASP | r2scan+rvv10 (charge -1) | 600 | Pd16S8Cl49 | 24.374 | 1 | −718.08030 | 1.329 | 0.3564 |
| VASP | r2scan+rvv10 (charge -1) | 600 | Pd16S8Cl49 | 24.374 | 1 | −718.12178 | 1.190 | 0.0343 |
| VASP | r2scan+rvv10 (charge -1) | 600 | Pd16S8Cl49 | 24.374 | 1 | −717.03457 | 1.649 | 0.9469 |
| VASP | r2scan+rvv10 (charge -1) | 600 | Pd16S8Cl49 | 24.374 | 1 | −717.31413 | 1.486 | 0.5013 |
| VASP | r2scan+rvv10 (charge -1) | 600 | Pd16S8Cl49 | 24.374 | 1 | −717.38281 | 1.388 | 0.3220 |
| VASP | r2scan+rvv10 (charge -1) | 600 | Pd16S8Cl49 | 24.374 | 1 | −717.37790 | 1.333 | 0.3736 |
| VASP | r2scan+rvv10 (charge -1) | 600 | Pd16S8Cl49 | 24.374 | 1 | −717.33798 | 1.323 | 0.4257 |
| VASP | r2scan+rvv10 (charge -1) | 600 | Pd16S8Cl49 | 24.374 | 1 | −717.39194 | 1.498 | 0.5584 |
| VASP | r2scan+rvv10 (charge -1) | 600 | Pd16S8Cl49 | 24.374 | 1 | −717.50685 | 1.352 | 0.4714 |
| VASP | r2scan+rvv10 (charge -1) | 600 | Pd16S8Cl49 | 24.374 | 1 | −717.58903 | 1.331 | 0.6440 |
| VASP | r2scan+rvv10 (charge -1) | 600 | Pd16S8Cl49 | 24.374 | 1 | −717.63251 | 1.269 | 0.5517 |
| VASP | r2scan+rvv10 (charge -1) | 600 | Pd16S8Cl49 | 24.374 | 1 | −717.54554 | 1.421 | 0.3960 |
| VASP | r2scan+rvv10 (charge -1) | 600 | Pd16S8Cl49 | 24.374 | 1 | −717.64476 | 1.467 | 0.2520 |
